# A comparison of methods: Ba5VSe4N2

The nominal charges in Ba5VSe4N2 are Ba +2, V +4, Se -2 and N -3.

VASP's OUTCAR for polymorph S1, relaxed in r2SCAN+D3(BJ)
  FREE ENERGIE OF THE ION-ELECTRON SYSTEM (eV)
  ---------------------------------------------------
  free  energy   TOTEN  =      -510.14976579 eV
  energy  without entropy=     -510.14976579  energy(sigma->0) =     -510.14976579
 Edisp (eV)   -3.25012
  in kB      -1.40539    -1.33346    -1.18192     0.00000     0.00000     0.00428
  external pressure =       -1.31 kB  Pullay stress =        0.00 kB
 VOLUME and BASIS-vectors are now :
 -----------------------------------------------------------------------------
  energy-cutoff  :      600.00
  volume of cell :      710.21
      direct lattice vectors                 reciprocal lattice vectors
     0.000000000 -6.414911776 -0.000000000     0.000000000 -0.155886789  0.000000000
    -6.655720266 -0.000000000  0.010576515    -0.150259256  0.000000000 -0.007902183
     0.874870110  0.000000000-16.635571590    -0.000095531  0.000000000 -0.060117176
  length of vectors
     6.414911776  6.655728670 16.658560557     0.155886789  0.150466902  0.060117251

VASP's OUTCAR for polymorph S1, relaxed in r2SCAN+D4
  FREE ENERGIE OF THE ION-ELECTRON SYSTEM (eV)
  ---------------------------------------------------
  free  energy   TOTEN  =      -508.88498426 eV
  energy  without entropy=     -508.88498426  energy(sigma->0) =     -508.88498426
  Edisp (eV):   -1.96582
  in kB      -1.44250    -1.35255    -1.25167     0.00000     0.00000     0.00451
  external pressure =       -1.35 kB  Pullay stress =        0.00 kB
 VOLUME and BASIS-vectors are now :
 -----------------------------------------------------------------------------
  energy-cutoff  :      600.00
  volume of cell :      715.50
      direct lattice vectors                 reciprocal lattice vectors
     0.000000000 -6.427751062  0.000000000     0.000000000 -0.155575409  0.000000000
    -6.674676924  0.000000000  0.009415621    -0.149831362  0.000000000 -0.008064753
     0.897725028  0.000000000-16.678423195    -0.000084586  0.000000000 -0.059962259
  length of vectors
     6.427751062  6.674683565 16.702565986     0.155575409  0.150048250  0.059962319

VASP's OUTCAR for polymorph S1, relaxed in r2SCAN+rVV10
  FREE ENERGIE OF THE ION-ELECTRON SYSTEM (eV)
  ---------------------------------------------------
  free  energy   TOTEN  =      -500.62444249 eV
  energy  without entropy=     -500.62444249  energy(sigma->0) =     -500.62444249
  in kB      -1.44155    -1.50598    -1.22173     0.00000     0.00000    -0.00910
  external pressure =       -1.39 kB  Pullay stress =        0.00 kB
 VOLUME and BASIS-vectors are now :
 -----------------------------------------------------------------------------
  energy-cutoff  :      600.00
  volume of cell :      710.92
      direct lattice vectors                 reciprocal lattice vectors
     0.000000000 -6.418152744 -0.000000000     0.000000000 -0.155808071  0.000000000
    -6.657050644  0.000000000  0.017919229    -0.150237298  0.000000000 -0.007662332
     0.848734731 -0.000000000-16.641359240    -0.000161774  0.000000000 -0.060099496
  length of vectors
     6.418152744  6.657074761 16.662988567     0.155808071  0.150432567  0.060099714

VASP's OUTCAR for polymorph S3, relaxed in r2SCAN+D3(BJ)
  FREE ENERGIE OF THE ION-ELECTRON SYSTEM (eV)
  ---------------------------------------------------
  free  energy   TOTEN  =      -510.06080024 eV
  energy  without entropy=     -510.06080024  energy(sigma->0) =     -510.06080024
 Edisp (eV)   -3.23696
  in kB      -1.30552    -1.37890    -1.43228     0.00000     0.00000    -0.08774
  external pressure =       -1.37 kB  Pullay stress =        0.00 kB
 VOLUME and BASIS-vectors are now :
 -----------------------------------------------------------------------------
  energy-cutoff  :      600.00
  volume of cell :      713.06
      direct lattice vectors                 reciprocal lattice vectors
     0.000000000  6.418175298 -0.000000000     0.029660213  0.155807524  0.004275140
    -0.949941034 -0.000000000  6.590532738    -0.000229374  0.000000000  0.151699741
    16.853926841 -3.209087649  0.025483535     0.059320425  0.000000000  0.008550281
  length of vectors
     6.418175298  6.658641734 17.156740451     0.158663132  0.151699914  0.059933464

VASP's OUTCAR for polymorph S3, relaxed in r2SCAN+D4
  FREE ENERGIE OF THE ION-ELECTRON SYSTEM (eV)
  ---------------------------------------------------
  free  energy   TOTEN  =      -508.80166561 eV
  energy  without entropy=     -508.80166561  energy(sigma->0) =     -508.80166561
  Edisp (eV):   -1.95925
  in kB      -1.31601    -1.29959    -1.34345     0.00000    -0.00000    -0.09473
  external pressure =       -1.32 kB  Pullay stress =        0.00 kB
 VOLUME and BASIS-vectors are now :
 -----------------------------------------------------------------------------
  energy-cutoff  :      600.00
  volume of cell :      718.09
      direct lattice vectors                 reciprocal lattice vectors
    -0.000000000  6.430102255  0.000000000     0.029593207  0.155518522  0.004237964
    -0.946564309  0.000000000  6.609747766    -0.000221976 -0.000000000  0.151259915
    16.892219177 -3.215051127  0.024789509     0.059186414  0.000000000  0.008475928
  length of vectors
     6.430102255  6.677181256 17.195471409     0.158365808  0.151260078  0.059790242

VASP's OUTCAR for polymorph S3, relaxed in r2SCAN+rVV10
  FREE ENERGIE OF THE ION-ELECTRON SYSTEM (eV)
  ---------------------------------------------------
  free  energy   TOTEN  =      -500.53402051 eV
  energy  without entropy=     -500.53402051  energy(sigma->0) =     -500.53402051
  in kB      -1.30472    -1.36992    -1.45550     0.00000    -0.00000    -0.10117
  external pressure =       -1.38 kB  Pullay stress =        0.00 kB
 VOLUME and BASIS-vectors are now :
 -----------------------------------------------------------------------------
  energy-cutoff  :      600.00
  volume of cell :      713.80
      direct lattice vectors                 reciprocal lattice vectors
    -0.000000000  6.420880028  0.000000000     0.029648486  0.155741891  0.004272012
    -0.949826216  0.000000000  6.591955012    -0.000180983 -0.000000000  0.151673987
    16.861368737 -3.210440014  0.020119612     0.059296971 -0.000000000  0.008544023
  length of vectors
     6.420880028  6.660033087 17.164296827     0.158596405  0.151674095  0.059909358

VASP's OUTCAR for polymorph S4, relaxed in r2SCAN+D3(BJ)
  FREE ENERGIE OF THE ION-ELECTRON SYSTEM (eV)
  ---------------------------------------------------
  free  energy   TOTEN  =     -1019.99493588 eV
  energy  without entropy=    -1019.99493588  energy(sigma->0) =    -1019.99493588
 Edisp (eV)   -6.51262
  in kB      -1.37995    -1.39194    -1.26000     0.00000    -0.00000     0.03261
  external pressure =       -1.34 kB  Pullay stress =        0.00 kB
 VOLUME and BASIS-vectors are now :
 -----------------------------------------------------------------------------
  energy-cutoff  :      600.00
  volume of cell :     1417.65
      direct lattice vectors                 reciprocal lattice vectors
     4.611055627 -4.610515207 -0.002504469     0.108437345 -0.108447750  0.004243569
     4.611055627  4.610515207 -0.002504469     0.108437345  0.108447750  0.004243569
    -1.304825024  0.000000000 33.342629825     0.000016290  0.000000000  0.029992273
  length of vectors
     6.520635762  6.520635762 33.368151462     0.153419621  0.153419621  0.029992277

VASP's OUTCAR for polymorph S4, relaxed in r2SCAN+D4
  FREE ENERGIE OF THE ION-ELECTRON SYSTEM (eV)
  ---------------------------------------------------
  free  energy   TOTEN  =     -1017.45905525 eV
  energy  without entropy=    -1017.45905525  energy(sigma->0) =    -1017.45905525
  Edisp (eV):   -3.93903
  in kB      -1.35854    -1.36249    -1.32104     0.00000     0.00000     0.03366
  external pressure =       -1.35 kB  Pullay stress =        0.00 kB
 VOLUME and BASIS-vectors are now :
 -----------------------------------------------------------------------------
  energy-cutoff  :      600.00
  volume of cell :     1427.76
      direct lattice vectors                 reciprocal lattice vectors
     4.621480281 -4.620842009 -0.002380517     0.108192659 -0.108205387  0.004301111
     4.621480281  4.620842009 -0.002380517     0.108192659  0.108205387  0.004301111
    -1.328967058 -0.000000000 33.429614658     0.000015409  0.000000000  0.029914209
  length of vectors
     6.535309214  6.535309214 33.456020229     0.153076964  0.153076964  0.029914213

VASP's OUTCAR for polymorph S4, relaxed in r2SCAN+rVV10
  FREE ENERGIE OF THE ION-ELECTRON SYSTEM (eV)
  ---------------------------------------------------
  free  energy   TOTEN  =     -1000.94467211 eV
  energy  without entropy=    -1000.94467211  energy(sigma->0) =    -1000.94467211
  in kB      -1.32092    -1.31864    -1.28905     0.00000    -0.00000     0.00859
  external pressure =       -1.31 kB  Pullay stress =        0.00 kB
 VOLUME and BASIS-vectors are now :
 -----------------------------------------------------------------------------
  energy-cutoff  :      600.00
  volume of cell :     1418.91
      direct lattice vectors                 reciprocal lattice vectors
     4.612236101 -4.611845434 -0.004800029     0.108411604 -0.108416470  0.004148646
     4.612236101  4.611845434 -0.004800029     0.108411604  0.108416470  0.004148646
    -1.276397978  0.000000000 33.354583898     0.000031203 -0.000000000  0.029982081
  length of vectors
     6.522412375  6.522412375 33.378997271     0.153376719  0.153376719  0.029982097

VASP's OUTCAR for polymorph S6, relaxed in r2SCAN+D3(BJ)
  FREE ENERGIE OF THE ION-ELECTRON SYSTEM (eV)
  ---------------------------------------------------
  free  energy   TOTEN  =     -1020.07656022 eV
  energy  without entropy=    -1020.07656022  energy(sigma->0) =    -1020.07656022
 Edisp (eV)   -6.44882
  in kB      -1.32651    -1.28588    -1.31759    -0.01579    -0.01673     0.03456
  external pressure =       -1.31 kB  Pullay stress =        0.00 kB
 VOLUME and BASIS-vectors are now :
 -----------------------------------------------------------------------------
  energy-cutoff  :      600.00
  volume of cell :     1431.09
      direct lattice vectors                 reciprocal lattice vectors
     6.427492491  0.000230762 -0.000756133     0.155581673 -0.000000924  0.000046486
     0.000038326  6.705808167  0.005056376    -0.000005341  0.149124377  0.000106401
    -0.009920647 -0.023690710 33.202700614     0.000003544 -0.000022710  0.030118017
  length of vectors
     6.427492540  6.705810073 33.202710548     0.155581680  0.149124415  0.030118026

VASP's OUTCAR for polymorph S6, relaxed in r2SCAN+D4
  FREE ENERGIE OF THE ION-ELECTRON SYSTEM (eV)
  ---------------------------------------------------
  free  energy   TOTEN  =     -1017.57564402 eV
  energy  without entropy=    -1017.57564402  energy(sigma->0) =    -1017.57564402
  Edisp (eV):   -3.90998
  in kB      -1.28987    -1.31134    -1.33745    -0.00480    -0.00816     0.03659
  external pressure =       -1.31 kB  Pullay stress =        0.00 kB
 VOLUME and BASIS-vectors are now :
 -----------------------------------------------------------------------------
  energy-cutoff  :      600.00
  volume of cell :     1441.26
      direct lattice vectors                 reciprocal lattice vectors
     6.438806355 -0.000013523 -0.000755182     0.155308294  0.000000744  0.000043923
    -0.000033234  6.724486457  0.003649293     0.000000319  0.148710208  0.000059980
    -0.009414045 -0.013425967 33.287204333     0.000003523 -0.000016303  0.030041568
  length of vectors
     6.438806399  6.724487447 33.287208372     0.155308301  0.148710220  0.030041573

VASP's OUTCAR for polymorph S6, relaxed in r2SCAN+rVV10
  FREE ENERGIE OF THE ION-ELECTRON SYSTEM (eV)
  ---------------------------------------------------
  free  energy   TOTEN  =     -1000.97566786 eV
  energy  without entropy=    -1000.97566786  energy(sigma->0) =    -1000.97566786
  in kB      -6.43092    -4.28424    -0.93929     0.00243    -0.09533     0.00026
  external pressure =       -3.88 kB  Pullay stress =        0.00 kB
 VOLUME and BASIS-vectors are now :
 -----------------------------------------------------------------------------
  energy-cutoff  :      600.00
  volume of cell :     1437.47
      direct lattice vectors                 reciprocal lattice vectors
     6.449009761  0.000080301 -0.000137368     0.155062566  0.000010702  0.000025748
    -0.000464013  6.733342660 -0.004313318    -0.000001845  0.148514760  0.000179245
    -0.005494054 -0.039953515 33.103663696     0.000000643  0.000019351  0.030208160
  length of vectors
     6.449009763  6.733344058 33.103688263     0.155062569  0.148514869  0.030208166

VASP's OUTCAR for polymorph S7, relaxed in r2SCAN+D3(BJ)
  FREE ENERGIE OF THE ION-ELECTRON SYSTEM (eV)
  ---------------------------------------------------
  free  energy   TOTEN  =     -1019.84099219 eV
  energy  without entropy=    -1019.84099219  energy(sigma->0) =    -1019.84099219
 Edisp (eV)   -6.48745
  in kB      -1.27689    -1.38766    -1.43307    -0.00102     0.00999    -0.00333
  external pressure =       -1.37 kB  Pullay stress =        0.00 kB
 VOLUME and BASIS-vectors are now :
 -----------------------------------------------------------------------------
  energy-cutoff  :      600.00
  volume of cell :     1422.48
      direct lattice vectors                 reciprocal lattice vectors
     6.417001286 -0.000175325  0.005032027     0.155836991 -0.000047833 -0.001228459
     0.002058871  6.651932685  0.002170490     0.000007512  0.150333663 -0.004341331
     0.262996341  0.962348510 33.325112321    -0.000023532 -0.000009784  0.030007869
  length of vectors
     6.417003261  6.651933358 33.340041886     0.155841840  0.150396335  0.030007880

VASP's OUTCAR for polymorph S7, relaxed in r2SCAN+D4
  FREE ENERGIE OF THE ION-ELECTRON SYSTEM (eV)
  ---------------------------------------------------
  free  energy   TOTEN  =     -1017.31430049 eV
  energy  without entropy=    -1017.31430049  energy(sigma->0) =    -1017.31430049
  Edisp (eV):   -3.92156
  in kB      -1.27523    -1.35279    -1.40403    -0.00378     0.00495     0.00256
  external pressure =       -1.34 kB  Pullay stress =        0.00 kB
 VOLUME and BASIS-vectors are now :
 -----------------------------------------------------------------------------
  energy-cutoff  :      600.00
  volume of cell :     1432.82
      direct lattice vectors                 reciprocal lattice vectors
     6.430986178 -0.000353626  0.004182924     0.155498020 -0.000041423 -0.001346837
     0.001774981  6.669371861 -0.000193528     0.000011134  0.149939026 -0.004441482
     0.289611768  0.989542465 33.406477985    -0.000019470  0.000000874  0.029934457
  length of vectors
     6.430987548  6.669372100 33.422385322     0.155503858  0.150004795  0.029934463

VASP's OUTCAR for polymorph S7, relaxed in r2SCAN+rVV10
  FREE ENERGIE OF THE ION-ELECTRON SYSTEM (eV)
  ---------------------------------------------------
  free  energy   TOTEN  =     -1000.78789290 eV
  energy  without entropy=    -1000.78789290  energy(sigma->0) =    -1000.78789290
  in kB      -1.39701    -1.46909    -1.50675     0.00810     0.01081    -0.00210
  external pressure =       -1.46 kB  Pullay stress =        0.00 kB
 VOLUME and BASIS-vectors are now :
 -----------------------------------------------------------------------------
  energy-cutoff  :      600.00
  volume of cell :     1424.06
      direct lattice vectors                 reciprocal lattice vectors
     6.419851791  0.000336262  0.003954976     0.155767589 -0.000022559 -0.001220608
     0.000989417  6.654747432  0.003271058    -0.000005233  0.150270769 -0.004282424
     0.261341537  0.949948275 33.333476254    -0.000018481 -0.000014744  0.030000436
  length of vectors
     6.419853018  6.654748309 33.348033529     0.155772373  0.150331777  0.030000446

VASP's OUTCAR for polymorph S9, relaxed in r2SCAN+D3(BJ)
  FREE ENERGIE OF THE ION-ELECTRON SYSTEM (eV)
  ---------------------------------------------------
  free  energy   TOTEN  =     -1019.87225868 eV
  energy  without entropy=    -1019.87225868  energy(sigma->0) =    -1019.87225868
 Edisp (eV)   -6.44588
  in kB      -6.23201    -6.25029    -0.28259     0.00000    -0.00000    -0.03624
  external pressure =       -4.25 kB  Pullay stress =        0.00 kB
 VOLUME and BASIS-vectors are now :
 -----------------------------------------------------------------------------
  energy-cutoff  :      600.00
  volume of cell :     1432.03
      direct lattice vectors                 reciprocal lattice vectors
     4.631217678 -4.631475047 -0.000241730     0.107963196 -0.107956967  0.004385170
     4.631217678  4.631475047 -0.000241730     0.107963196  0.107956967  0.004385170
    -1.355873137  0.000000000 33.381689595     0.000001564 -0.000000000  0.029956606
  length of vectors
     6.549712845  6.549712845 33.409214181     0.152741573  0.152741573  0.029956606

VASP's OUTCAR for polymorph S9, relaxed in r2SCAN+D4
  FREE ENERGIE OF THE ION-ELECTRON SYSTEM (eV)
  ---------------------------------------------------
  free  energy   TOTEN  =     -1017.34958840 eV
  energy  without entropy=    -1017.34958840  energy(sigma->0) =    -1017.34958840
  Edisp (eV):   -3.90231
  in kB      -6.12603    -6.14325    -0.45014     0.00000    -0.00000    -0.03490
  external pressure =       -4.24 kB  Pullay stress =        0.00 kB
 VOLUME and BASIS-vectors are now :
 -----------------------------------------------------------------------------
  energy-cutoff  :      600.00
  volume of cell :     1442.07
      direct lattice vectors                 reciprocal lattice vectors
     4.641386347 -4.641506858 -0.001585291     0.107727939 -0.107723637  0.004405011
     4.641386347  4.641506858 -0.001585291     0.107727939  0.107723637  0.004405011
    -1.368595074  0.000000000 33.470045887     0.000010205 -0.000000000  0.029877879
  length of vectors
     6.563996926  6.563996926 33.498015227     0.152410941  0.152410941  0.029877880

VASP's OUTCAR for polymorph S9, relaxed in r2SCAN+rVV10
  FREE ENERGIE OF THE ION-ELECTRON SYSTEM (eV)
  ---------------------------------------------------
  free  energy   TOTEN  =     -1000.85778891 eV
  energy  without entropy=    -1000.85778891  energy(sigma->0) =    -1000.85778891
  in kB      -1.28415    -1.26673    -1.26694     0.00000    -0.00000     0.04339
  external pressure =       -1.27 kB  Pullay stress =        0.00 kB
 VOLUME and BASIS-vectors are now :
 -----------------------------------------------------------------------------
  energy-cutoff  :      600.00
  volume of cell :     1424.38
      direct lattice vectors                 reciprocal lattice vectors
     4.612858025 -4.612825000 -0.000000000     0.108392671 -0.108393447  0.004367888
     4.612858025  4.612825000  0.000000000     0.108392671  0.108393447  0.004367888
    -1.348751086  0.000000000 33.470349543    -0.000000000 -0.000000000  0.029877190
  length of vectors
     6.523543028  6.523543028 33.497513758     0.153353150  0.153353150  0.029877190

VASP's OUTCAR for polymorph S8, relaxed in r2SCAN+D3(BJ)
  FREE ENERGIE OF THE ION-ELECTRON SYSTEM (eV)
  ---------------------------------------------------
  free  energy   TOTEN  =     -1019.95967779 eV
  energy  without entropy=    -1019.95966886  energy(sigma->0) =    -1019.95967333
 Edisp (eV)   -6.44621
  in kB      -1.35580    -1.38069    -1.28289    -0.00400     0.06067     0.03560
  external pressure =       -1.34 kB  Pullay stress =        0.00 kB
 VOLUME and BASIS-vectors are now :
 -----------------------------------------------------------------------------
  energy-cutoff  :      600.00
  volume of cell :     1431.43
      direct lattice vectors                 reciprocal lattice vectors
     9.246389311 -0.000523727 -0.000402155     0.108151510  0.000048863  0.027197753
    -0.004240694  9.250256199  0.000244190     0.000007275  0.108104418  0.026486820
    -4.206845339 -4.100187372 16.735832019     0.000002599 -0.000001576  0.059752301
  length of vectors
     9.246389334  9.250257175 17.736886919     0.111518919  0.111301918  0.059752301

VASP's OUTCAR for polymorph S8, relaxed in r2SCAN+D4
  FREE ENERGIE OF THE ION-ELECTRON SYSTEM (eV)
  ---------------------------------------------------
  free  energy   TOTEN  =     -1017.45135288 eV
  energy  without entropy=    -1017.45134980  energy(sigma->0) =    -1017.45135134
  Edisp (eV):   -3.89904
  in kB      -1.45084    -1.47593    -1.41242    -0.00948     0.04611     0.02311
  external pressure =       -1.45 kB  Pullay stress =        0.00 kB
 VOLUME and BASIS-vectors are now :
 -----------------------------------------------------------------------------
  energy-cutoff  :      600.00
  volume of cell :     1442.13
      direct lattice vectors                 reciprocal lattice vectors
     9.265556279 -0.001481825  0.001828833     0.107921262  0.000048633  0.027088982
    -0.005206804  9.271799147  0.004097898     0.000012044  0.107842288  0.026361413
    -4.211103925 -4.102331007 16.784209852    -0.000011762 -0.000026335  0.059570420
  length of vectors
     9.265556578  9.271801515 17.784043868     0.111269107  0.111017491  0.059570427

VASP's OUTCAR for polymorph S8, relaxed in r2SCAN+rVV10
  FREE ENERGIE OF THE ION-ELECTRON SYSTEM (eV)
  ---------------------------------------------------
  free  energy   TOTEN  =     -1000.90841965 eV
  energy  without entropy=    -1000.90837223  energy(sigma->0) =    -1000.90839594
  in kB      -1.52170    -1.51025    -1.42695    -0.01657    -0.03101    -0.06463
  external pressure =       -1.49 kB  Pullay stress =        0.00 kB
 VOLUME and BASIS-vectors are now :
 -----------------------------------------------------------------------------
  energy-cutoff  :      600.00
  volume of cell :     1433.08
      direct lattice vectors                 reciprocal lattice vectors
     9.254818237 -0.003146375 -0.012188574     0.108016749 -0.000011117 -0.026630186
    -0.000581482  9.251842043 -0.006221004     0.000000834  0.108068251 -0.027263917
     4.124671927  4.220339926 16.728638008     0.000078702  0.000040180  0.059748188
  length of vectors
     9.254826798  9.251844153 17.738982981     0.111251000  0.111454332  0.059748253

VASP's OUTCAR for polymorph S5, relaxed in r2SCAN+D3(BJ)
  FREE ENERGIE OF THE ION-ELECTRON SYSTEM (eV)
  ---------------------------------------------------
  free  energy   TOTEN  =     -1019.91571645 eV
  energy  without entropy=    -1019.91568676  energy(sigma->0) =    -1019.91570160
 Edisp (eV)   -6.48416
  in kB      -1.48502    -1.65294    -1.57284     0.00000    -0.00000     0.06589
  external pressure =       -1.57 kB  Pullay stress =        0.00 kB
 VOLUME and BASIS-vectors are now :
 -----------------------------------------------------------------------------
  energy-cutoff  :      600.00
  volume of cell :     1423.28
      direct lattice vectors                 reciprocal lattice vectors
     0.000000000  9.241774037  0.000000000     0.029045181  0.108204333  0.007706040
    -2.373535781  0.000000000  8.946200715     0.000002311 -0.000000000  0.111779907
    17.214653832 -4.620887019 -0.000355882     0.058090363 -0.000000000  0.015412079
  length of vectors
     9.241774037  9.255710634 17.824054071     0.112299525  0.111779907  0.060100103

VASP's OUTCAR for polymorph S5, relaxed in r2SCAN+D4
  FREE ENERGIE OF THE ION-ELECTRON SYSTEM (eV)
  ---------------------------------------------------
  free  energy   TOTEN  =     -1017.38792621 eV
  energy  without entropy=    -1017.38790685  energy(sigma->0) =    -1017.38791653
  Edisp (eV):   -3.91762
  in kB      -1.52807    -1.68284    -1.60046     0.00000     0.00000     0.06572
  external pressure =       -1.60 kB  Pullay stress =        0.00 kB
 VOLUME and BASIS-vectors are now :
 -----------------------------------------------------------------------------
  energy-cutoff  :      600.00
  volume of cell :     1433.77
      direct lattice vectors                 reciprocal lattice vectors
    -0.000000000  9.263905264  0.000000000     0.028964321  0.107945836  0.007677163
    -2.376383683 -0.000000000  8.965595718    -0.000041562 -0.000000000  0.111526469
    17.260912862 -4.631952632  0.006432512     0.057928641  0.000000000  0.015354326
  length of vectors
     9.263905264  9.275187652 17.871601478     0.112027560  0.111526477  0.059928982

VASP's OUTCAR for polymorph S5, relaxed in r2SCAN+rVV10
  FREE ENERGIE OF THE ION-ELECTRON SYSTEM (eV)
  ---------------------------------------------------
  free  energy   TOTEN  =     -1000.86521331 eV
  energy  without entropy=    -1000.86509365  energy(sigma->0) =    -1000.86515348
  in kB      -1.39637    -1.60499    -1.49914    -0.00000     0.00000     0.05033
  external pressure =       -1.50 kB  Pullay stress =        0.00 kB
 VOLUME and BASIS-vectors are now :
 -----------------------------------------------------------------------------
  energy-cutoff  :      600.00
  volume of cell :     1424.37
      direct lattice vectors                 reciprocal lattice vectors
    -0.000000000  9.245022475 -0.000000000     0.029051774  0.108166314  0.007683317
    -2.367526335 -0.000000000  8.951971779     0.000070786  0.000000000  0.111725954
    17.213537331 -4.622511238 -0.010905968     0.058103548  0.000000000  0.015366635
  length of vectors
     9.245022475  9.259750519 17.823400251     0.112263041  0.111725977  0.060101212

VASP's OUTCAR for polymorph S105, relaxed in r2SCAN+D3(BJ)
  FREE ENERGIE OF THE ION-ELECTRON SYSTEM (eV)
  ---------------------------------------------------
  free  energy   TOTEN  =      -509.38053015 eV
  energy  without entropy=     -509.38053015  energy(sigma->0) =     -509.38053015
 Edisp (eV)   -2.95324
  in kB      -1.17230    -1.76426    -1.10380     0.00000     0.00000    -0.02754
  external pressure =       -1.35 kB  Pullay stress =        0.00 kB
 VOLUME and BASIS-vectors are now :
 -----------------------------------------------------------------------------
  energy-cutoff  :      600.00
  volume of cell :      774.70
      direct lattice vectors                 reciprocal lattice vectors
     0.000000000 -4.785116750  0.000000000     0.000000000 -0.208981317  0.000000000
    -7.897714511  0.000000000  0.000161439    -0.126619065 -0.000000000 -0.007583328
     1.227717722 -0.000000000-20.499240026    -0.000000997 -0.000000000 -0.048782356
  length of vectors
     4.785116750  7.897714513 20.535971670     0.208981317  0.126845948  0.048782356

VASP's OUTCAR for polymorph S105, relaxed in r2SCAN+D4
  FREE ENERGIE OF THE ION-ELECTRON SYSTEM (eV)
  ---------------------------------------------------
  free  energy   TOTEN  =      -508.23529555 eV
  energy  without entropy=     -508.23529555  energy(sigma->0) =     -508.23529555
  Edisp (eV):   -1.78949
  in kB      -1.11572    -1.67154    -1.07926     0.00000     0.00000    -0.02709
  external pressure =       -1.29 kB  Pullay stress =        0.00 kB
 VOLUME and BASIS-vectors are now :
 -----------------------------------------------------------------------------
  energy-cutoff  :      600.00
  volume of cell :      780.56
      direct lattice vectors                 reciprocal lattice vectors
     0.000000000 -4.790507681  0.000000000     0.000000000 -0.208746143  0.000000000
    -7.931498881  0.000000000  0.002754696    -0.126082216  0.000000000 -0.007608398
     1.239698554  0.000000000-20.543608395    -0.000016906  0.000000000 -0.048677961
  length of vectors
     4.790507681  7.931499359 20.580979044     0.208746143  0.126311571  0.048677963

VASP's OUTCAR for polymorph S105, relaxed in r2SCAN+rVV10
  FREE ENERGIE OF THE ION-ELECTRON SYSTEM (eV)
  ---------------------------------------------------
  free  energy   TOTEN  =      -499.84400727 eV
  energy  without entropy=     -499.84400727  energy(sigma->0) =     -499.84400727
  in kB      -1.06063    -1.57274    -1.14203     0.00000     0.00000    -0.01018
  external pressure =       -1.26 kB  Pullay stress =        0.00 kB
 VOLUME and BASIS-vectors are now :
 -----------------------------------------------------------------------------
  energy-cutoff  :      600.00
  volume of cell :      774.97
      direct lattice vectors                 reciprocal lattice vectors
    -0.000000000 -4.785423931  0.000000000     0.000000000 -0.208967902  0.000000000
    -7.899017699  0.000000000  0.001270108    -0.126599235  0.000000000 -0.007559427
     1.224204880 -0.000000000-20.502004290    -0.000007843  0.000000000 -0.048776187
  length of vectors
     4.785423931  7.899017801 20.538521308     0.208967902  0.126824727  0.048776188

VASP's OUTCAR for Ba2VN3, relaxed in r2SCAN+D3(BJ)
  FREE ENERGIE OF THE ION-ELECTRON SYSTEM (eV)
  ---------------------------------------------------
  free  energy   TOTEN  =      -431.12962877 eV
  energy  without entropy=     -431.12962877  energy(sigma->0) =     -431.12962877
 Edisp (eV)   -3.05169
  in kB      -4.27674    -4.06390    -4.95031     0.00000     0.00000     0.00000
  external pressure =       -4.43 kB  Pullay stress =        0.00 kB
 VOLUME and BASIS-vectors are now :
 -----------------------------------------------------------------------------
  energy-cutoff  :      600.00
  volume of cell :      436.87
      direct lattice vectors                 reciprocal lattice vectors
    -5.859191278  0.000000000  0.000000000    -0.170672018 -0.086891899  0.000000000
    -2.929595639  5.754276385  0.000000000     0.000000000  0.173783797  0.000000000
     0.000000000  0.000000000-12.957485663     0.000000000  0.000000000 -0.077175466
  length of vectors
     5.859191278  6.457106730 12.957485663     0.191517988  0.173783797  0.077175466

VASP's OUTCAR for Ba2VN3, relaxed in r2SCAN+D4
  FREE ENERGIE OF THE ION-ELECTRON SYSTEM (eV)
  ---------------------------------------------------
  free  energy   TOTEN  =      -430.10142267 eV
  energy  without entropy=     -430.10142267  energy(sigma->0) =     -430.10142267
  Edisp (eV):   -2.01157
  in kB      -4.24700    -3.89613    -4.87744     0.00000    -0.00000     0.00000
  external pressure =       -4.34 kB  Pullay stress =        0.00 kB
 VOLUME and BASIS-vectors are now :
 -----------------------------------------------------------------------------
  energy-cutoff  :      600.00
  volume of cell :      438.75
      direct lattice vectors                 reciprocal lattice vectors
    -5.867658688  0.000000000  0.000000000    -0.170425727 -0.086735190 -0.000000000
    -2.933829344  5.764672940  0.000000000     0.000000000  0.173470379  0.000000000
     0.000000000  0.000000000-12.971249668     0.000000000  0.000000000 -0.077093574
  length of vectors
     5.867658688  6.468292567 12.971249668     0.191227408  0.173470379  0.077093574

VASP's OUTCAR for Ba2VN3, relaxed in r2SCAN+rVV10
  FREE ENERGIE OF THE ION-ELECTRON SYSTEM (eV)
  ---------------------------------------------------
  free  energy   TOTEN  =      -422.50087716 eV
  energy  without entropy=     -422.50087716  energy(sigma->0) =     -422.50087716
  in kB      -4.07185    -3.84058    -4.86691     0.00000     0.00000     0.00000
  external pressure =       -4.26 kB  Pullay stress =        0.00 kB
 VOLUME and BASIS-vectors are now :
 -----------------------------------------------------------------------------
  energy-cutoff  :      600.00
  volume of cell :      437.17
      direct lattice vectors                 reciprocal lattice vectors
    -5.859792160  0.000000000  0.000000000    -0.170654517 -0.086888440 -0.000000000
    -2.929896080  5.754505439  0.000000000     0.000000000  0.173776880  0.000000000
     0.000000000  0.000000000-12.964762133     0.000000000  0.000000000 -0.077132152
  length of vectors
     5.859792160  6.457447165 12.964762133     0.191500823  0.173776880  0.077132152

VASP's OUTCAR for VN, relaxed in r2SCAN+D3(BJ)
  FREE ENERGIE OF THE ION-ELECTRON SYSTEM (eV)
  ---------------------------------------------------
  free  energy   TOTEN  =       -28.46301867 eV
  energy  without entropy=      -28.46201670  energy(sigma->0) =      -28.46251768
 Edisp (eV)   -0.45250
  in kB     -24.09575   -24.09575   -21.17279    -0.00000     0.00000     0.00000
  external pressure =      -23.12 kB  Pullay stress =        0.00 kB
 VOLUME and BASIS-vectors are now :
 -----------------------------------------------------------------------------
  energy-cutoff  :      600.00
  volume of cell :       16.78
      direct lattice vectors                 reciprocal lattice vectors
     0.000000000  0.000000000 -2.624939060     0.000000000 -0.000000000 -0.380961225
     1.358323069 -2.352684568  0.000000000     0.368100941 -0.212523177  0.000000000
    -1.358323069 -2.352684568  0.000000000    -0.368100941 -0.212523177 -0.000000000
  length of vectors
     2.624939060  2.716646137  2.716646137     0.380961225  0.425046355  0.425046355

VASP's OUTCAR for VN, relaxed in r2SCAN+D4
  FREE ENERGIE OF THE ION-ELECTRON SYSTEM (eV)
  ---------------------------------------------------
  free  energy   TOTEN  =       -28.29830502 eV
  energy  without entropy=      -28.29729995  energy(sigma->0) =      -28.29780249
  Edisp (eV):   -0.28644
  in kB     -23.23539   -23.23539   -20.03171     0.00000     0.00000     0.00000
  external pressure =      -22.17 kB  Pullay stress =        0.00 kB
 VOLUME and BASIS-vectors are now :
 -----------------------------------------------------------------------------
  energy-cutoff  :      600.00
  volume of cell :       16.84
      direct lattice vectors                 reciprocal lattice vectors
     0.000000000  0.000000000 -2.626209823     0.000000000  0.000000000 -0.380776887
     1.360342289 -2.356181959  0.000000000     0.367554552 -0.212207719  0.000000000
    -1.360342289 -2.356181959  0.000000000    -0.367554552 -0.212207719  0.000000000
  length of vectors
     2.626209823  2.720684577  2.720684577     0.380776887  0.424415439  0.424415439

VASP's OUTCAR for VN, relaxed in r2SCAN+rVV10
  FREE ENERGIE OF THE ION-ELECTRON SYSTEM (eV)
  ---------------------------------------------------
  free  energy   TOTEN  =       -27.66957418 eV
  energy  without entropy=      -27.66858128  energy(sigma->0) =      -27.66907773
  in kB     -22.90823   -22.90823   -20.40357     0.00000    -0.00000     0.00000
  external pressure =      -22.07 kB  Pullay stress =        0.00 kB
 VOLUME and BASIS-vectors are now :
 -----------------------------------------------------------------------------
  energy-cutoff  :      600.00
  volume of cell :       16.89
      direct lattice vectors                 reciprocal lattice vectors
     0.000000000  0.000000000  2.630537758    -0.000000000 -0.000000000  0.380150407
     2.722822411 -0.000000000  0.000000000     0.367265965  0.212041104 -0.000000000
    -1.361411205  2.358033378  0.000000000     0.000000000  0.424082207 -0.000000000
  length of vectors
     2.630537758  2.722822411  2.722822411     0.380150407  0.424082207  0.424082207

VASP's OUTCAR for BaSe, relaxed in r2SCAN+D3(BJ)
  FREE ENERGIE OF THE ION-ELECTRON SYSTEM (eV)
  ---------------------------------------------------
  free  energy   TOTEN  =       -47.13141205 eV
  energy  without entropy=      -47.13141205  energy(sigma->0) =      -47.13141205
 Edisp (eV)   -0.28150
  in kB      -0.28596    -0.28596    -0.28596    -0.00000    -0.00000     0.00000
  external pressure =       -0.29 kB  Pullay stress =        0.00 kB
 VOLUME and BASIS-vectors are now :
 -----------------------------------------------------------------------------
  energy-cutoff  :      600.00
  volume of cell :       72.25
      direct lattice vectors                 reciprocal lattice vectors
     0.000000000  3.305753009  3.305753009    -0.151251469  0.151251469  0.151251469
     3.305753009  0.000000000  3.305753009     0.151251469 -0.151251469  0.151251469
     3.305753009  3.305753009 -0.000000000     0.151251469  0.151251469 -0.151251469
  length of vectors
     4.675040739  4.675040739  4.675040739     0.261975230  0.261975230  0.261975230

VASP's OUTCAR for BaSe, relaxed in r2SCAN+D4
  FREE ENERGIE OF THE ION-ELECTRON SYSTEM (eV)
  ---------------------------------------------------
  free  energy   TOTEN  =       -47.01579738 eV
  energy  without entropy=      -47.01579738  energy(sigma->0) =      -47.01579738
  Edisp (eV):   -0.16419
  in kB      -0.37801    -0.37801    -0.37801     0.00000     0.00000    -0.00000
  external pressure =       -0.38 kB  Pullay stress =        0.00 kB
 VOLUME and BASIS-vectors are now :
 -----------------------------------------------------------------------------
  energy-cutoff  :      600.00
  volume of cell :       72.78
      direct lattice vectors                 reciprocal lattice vectors
     0.000000000  3.313866169  3.313866169    -0.150881169  0.150881169  0.150881169
     3.313866169  0.000000000  3.313866169     0.150881169 -0.150881169  0.150881169
     3.313866169  3.313866169 -0.000000000     0.150881169  0.150881169 -0.150881169
  length of vectors
     4.686514480  4.686514480  4.686514480     0.261333850  0.261333850  0.261333850

VASP's OUTCAR for BaSe, relaxed in r2SCAN+rVV10
  FREE ENERGIE OF THE ION-ELECTRON SYSTEM (eV)
  ---------------------------------------------------
  free  energy   TOTEN  =       -46.30303942 eV
  energy  without entropy=      -46.30303942  energy(sigma->0) =      -46.30303942
  in kB      -0.45648    -0.45648    -0.45648     0.00000    -0.00000     0.00000
  external pressure =       -0.46 kB  Pullay stress =        0.00 kB
 VOLUME and BASIS-vectors are now :
 -----------------------------------------------------------------------------
  energy-cutoff  :      600.00
  volume of cell :       72.34
      direct lattice vectors                 reciprocal lattice vectors
     0.000000000  3.307061067  3.307061067    -0.151191644  0.151191644  0.151191644
     3.307061067  0.000000000  3.307061067     0.151191644 -0.151191644  0.151191644
     3.307061067  3.307061067  0.000000000     0.151191644  0.151191644 -0.151191644
  length of vectors
     4.676890612  4.676890612  4.676890612     0.261871609  0.261871609  0.261871609
